# The study of a defect in HSE06 for F1-1: Na5Zn3CuSi3Se3Cl18

Its self-consistent runs, the preliminary ones and those for corrections included. Energies and band edges depend on the cutoff and k-points, and different programs and functionals share no zero. A gap that is reported also takes in k-points off these meshes
| Program | Functional | Cutoff (eV) | Cell | Å³/atom | k-points | Energy (eV) | Band edges on its mesh (eV) | Pressure (GPa) | Largest force (eV/Å) |
| --- | --- | --- | --- | --- | --- | --- | --- | --- | --- |
| Our DFT code | r2scan+rvv10 | 500 | Na5Cu1Zn3Si3Se3Cl18 | 25.262 | 10 | −61929.11468 | 3.2318 6.2224 | 0.059 | 0.0391 |
| Our DFT code | r2scan+rvv10 | 500 | Na5Cu1Zn3Si3Se3Cl18 | 25.351 | 10 | −61929.11719 | 3.2088 6.1906 | −0.000 | 0.0041 |
| Our DFT code | r2scan+rvv10 | 500 | Na5Cu1Zn3Si3Se3Cl18 | 25.351 | 30 | −61929.11730 | 3.2088 6.1906 | −0.000 | 0.0041 |
| Our DFT code | r2scan (the frozen core as stored) | 500 | Na5Cu1Zn3Si3Se3Cl18 | 25.351 | 10 | −61952.94587 | 3.2239 6.2505 | 0.576 | 0.0611 |
| Our DFT code | r2scan (the frozen core as stored) | 500 | Na5Cu1Zn3Si3Se3Cl18 | 25.351 | 30 | −61952.94597 | 3.2239 6.2504 | 0.576 | 0.0611 |
| Our DFT code | r2scan (the frozen core as stored) | 500 | Na5Cu1Zn3Si3Se3Cl18 | 25.351 | 30 | −61952.94597 | 3.2239 6.2504 |  |  |
| Our DFT code | hse06 (the frozen core as stored) | 500 | Na5Cu1Zn3Si3Se3Cl18 | 25.351 | 4 | −61819.35087 | 2.3263 6.4531 |  |  |
| Our DFT code | r2scan (the frozen core as stored) | 500 | Na5Cu1Zn3Si3Se3Cl18 | 25.351 | 16 | −61952.94599 | 3.2221 6.2504 | 0.576 | 0.0611 |
| VASP | r2scan | 330 | Na5Cu1Zn3Si3Se3Cl18 | 25.351 | 16 | −279.72213 |  | 0.456 | 0.0925 |
| VASP | r2scan+rvv10 | 330 | Na5Cu1Zn3Si3Se3Cl18 | 25.351 | 16 | −272.18689 |  | −0.126 | 0.0659 |
| Our DFT code | r2scan | 500 | Na5Cu1Zn3Si3Se3Cl18 | 25.351 | 10 | −61952.96881 | 3.2285 6.2604 | 0.616 | 0.0455 |
| Our DFT code | r2scan | 500 | Na5Cu1Zn3Si3Se3Cl18 | 25.351 | 30 | −61952.96891 | 3.2285 6.2604 | 0.616 | 0.0454 |
| Our DFT code | r2scan | 500 | Na5Cu1Zn3Si3Se3Cl18 | 25.351 | 10 | −61952.96881 | 3.2285 6.2604 |  |  |

Its other runs
| Program | Run | Functional | Cutoff or basis | Atoms | k-mesh | Charge | Energy (eV) | Levels round the gap (eV) |
| --- | --- | --- | --- | --- | --- | --- | --- | --- |
| VASP | supercell | pbesol | 300 eV | 66 | one point |  | −240.49133 | 1.307 1.312 4.285 4.457 |
| VASP | supercell | pbesol | 300 eV | 66 | one point | -1 | −239.83857 | 1.357 1.490 4.218 4.359 |
| VASP | supercell | pbesol | 300 eV | 66 | one point | -1 | −239.89380 | 1.161 1.197 4.210 4.370 |
| VASP | supercell | pbesol | 300 eV | 66 | one point | -1 | −240.00336 | 1.422 1.614 4.348 4.528 |
| VASP | supercell | pbesol | 300 eV | 66 | one point | +1 | −242.19067 | 1.371 1.537 1.736 3.877 |
| VASP | supercell | pbesol | 300 eV | 66 | one point | +1 | −242.19650 | 1.427 1.560 1.765 3.900 |
| VASP | supercell | pbesol | 300 eV | 66 | one point | +1 | −241.83764 | 0.411 0.490 0.607 4.222 |
| VASP | supercell | pbesol | 300 eV | 66 | one point | -1 | −239.99866 | 1.426 1.604 4.344 4.526 |
| VASP | supercell | pbesol | 300 eV | 66 | one point |  | −241.26639 | 0.671 0.776 4.312 4.474; 0.674 1.021 1.054 4.327 |
| VASP | supercell | pbesol | 300 eV | 66 | one point |  | −241.26777 | 0.679 0.798 4.316 4.483; 0.718 1.030 1.063 4.332 |
| VASP | supercell | pbesol | 300 eV | 66 | one point |  | −241.26928 | 0.663 0.778 4.308 4.473; 0.686 1.016 1.051 4.324 |
| VASP | supercell | r2scan+rvv10 | 330 eV | 66 | one point |  | −544.39626 | 1.207 1.211 4.538 4.690 |
| VASP | supercell | r2scan+rvv10 | 330 eV | 66 | one point | -1 | −537.44443 | 1.340 1.484 4.609 4.763 |
| VASP | supercell | r2scan+rvv10 | 330 eV | 66 | one point | +1 | −538.97278 | 1.265 1.419 1.657 4.087 |
| VASP | supercell | r2scan+rvv10 | 330 eV | 66 | one point |  | −538.61104 | 0.397 0.473 4.559 4.714; 0.437 0.945 0.986 4.577 |
| VASP | supercell distorted for a carrier | pbesol | 300 eV | 66 | one point | -1 | −239.72599 | 1.732 2.179 4.365 4.533 |
| VASP | supercell distorted for a carrier | pbesol | 300 eV | 66 | one point | -1 | −239.72392 | 1.740 2.174 4.365 4.535 |
| VASP | supercell distorted for a carrier | pbesol | 300 eV | 66 | one point | -1 | −239.74566 | 1.725 2.146 4.365 4.529 |
| VASP | supercell distorted for a carrier | pbesol | 300 eV | 66 | one point | -1 | −239.72812 | 1.729 2.177 4.369 4.549 |
| VASP | supercell distorted for a carrier | r2scan+rvv10 | 330 eV | 66 | one point | -1 | −537.13957 | 1.701 2.078 4.631 4.766 |
| VASP | supercell | pbesol | 300 eV | 66 | one point | -1 | −240.00154 | 1.403 1.607 4.340 4.516 |
| VASP | supercell | pbesol | 300 eV | 66 | one point |  | −240.47412 | 1.302 1.314 4.292 4.455 |
| VASP | supercell | hse06 | 330 eV | 66 | one point | -1 | −274.66695 | 0.419 0.618 4.882 5.073 |
| VASP | supercell | hse06 | 330 eV | 66 | one point |  | −274.90135 | 0.284 0.287 4.823 5.006 |
| VASP | supercell | hse06 | 330 eV | 66 | one point |  | −275.56171 | 0.281 0.470 4.782 4.982; 0.287 0.477 1.109 4.815 |
